# Local structure and the atoms' vibrations: Li4Fe2SnBr14, polymorph F3

The nominal charges in Li4Fe2SnBr14 are Li +1, Fe +3, Sn +4 and Br -1.

Local structure and the atoms' vibrations of polymorph F3: near contacts, from the learned potential's harmonic phonons
Polymorph F3's values are those of ordering S18 (C2/m, 21 atoms) alone. It stands for 100% of the weight at 300 K, which is its own and that of any other orderings that weren't calculated and are assigned to it. It is periodic, so disorder among the sites isn't included.
| Pair | Contacts in the primitive cell | Mean length (Å) | Static variance (Å²) | Thermal σ² at 20 K (Å²) | At 300 K | Range of lengths (Å) | Range of σ² at 300 K |
| --- | --- | --- | --- | --- | --- | --- | --- |
| Li–Br | 24 | 2.686 | 0.0003 | 0.0120 | 0.0292 | 2.666 to 2.708 | 0.0257 to 0.0354 |
| Fe–Br | 12 | 2.550 | 0.0068 | 0.0030 | 0.0089 | 2.446 to 2.647 | 0.0055 to 0.0125 |
| Sn–Br | 6 | 2.595 | 0.0002 | 0.0018 | 0.0044 | 2.576 to 2.604 | 0.0040 to 0.0045 |

The atoms' vibrations in F3, where β is the reduced partition function ratio for a nominal isotope one unit heavier than the element's mean mass
| Element | Kinetic energy at 300 K (meV) | Mean force constant (N/m) | 1000 ln β per mass unit at 300 K | At 600 K |
| --- | --- | --- | --- | --- |
| Li | 43.15 | 25 | 21.32 | 5.43 |
| Fe | 41.34 | 116 | 1.74 | 0.44 |
| Br | 39.89 | 71 | 0.53 | 0.13 |
| Sn | 40.97 | 210 | 0.71 | 0.18 |

Limits and warnings
The motion is harmonic, so the peaks are symmetric. These values have no error bar of their own. In a shaken cell the potential's harmonic forces are 1.01 times r²SCAN+rVV10's (with parallel spins, and no U), and σ² goes as the inverse square root of that ratio when cold and as its inverse when hot.
The potential has no spins, so magnetic order, its heat capacity and its coupling to the lattice are left out.
In F3 47% of the rms force at 600 K isn't harmonic, so its values at that temperature and above are rough.
For Li in F3 51% of the rms force isn't harmonic at 300 K, so that element's motion is rough from there.
No separate long-range electric term is added to the phonons, so the splitting of longitudinal from transverse optical modes is missing at Γ and rough near it.

Wall time and hardware
The phonons, the pair distributions and the neutron spectra together, in the learned potential, for F3 (21 atoms in the cell): 8 s on one H100 and 20 CPU cores, both shared with up to five other calculations.
